# Searches of neighbouring compositions: Rb3SrCaCdCl9

DFT here is VASP in r²SCAN+rVV10. “The potential” is a learned interatomic potential.

Rb4SrCaCd2Cl12, as DFT relaxed it:
P21/m; a 17.222, b 4.171, c 17.548, α 90.0, β 117.1, γ 90.0
Rb 2e 0.536 0.750 0.167
Rb 2e 0.340 0.750 0.281
Rb 2e 0.039 0.750 0.177
Rb 2e 0.867 0.750 0.325
Sr 2e 0.396 0.750 0.547
Ca 2e 0.853 0.750 0.557
Cd 2e 0.820 0.750 0.963
Cd 2e 0.306 0.750 0.935
Cl 2e 0.300 0.750 0.081
Cl 2e 0.586 0.750 0.004
Cl 2e 0.414 0.250 0.442
Cl 2e 0.484 0.250 0.277
Cl 2e 0.187 0.250 0.183
Cl 2e 0.218 0.750 0.390
Cl 2e 0.814 0.750 0.109
Cl 2e 0.074 0.750 0.984
Cl 2e 0.904 0.250 0.488
Cl 2e 0.999 0.250 0.298
Cl 2e 0.702 0.250 0.211
Cl 2e 0.694 0.750 0.409
Rb has 8 or 9 Cl at 3.19–3.88 Å; Sr has 7 Cl at 2.83–3.18 Å; Ca has 6 Cl at 2.65–2.79 Å; Cd has 6 Cl at 2.50–2.79 Å.

The relaxation of Rb4SrCaCd2Cl12 on the coarser k-mesh, printed by the script:
step   energy/eV  volume/Å³  force/(eV/Å)  pressure/GPa  cycles
   1  -494.83752   1112.959        0.1329         0.496      13
   2  -494.83305   1135.362        0.1293         0.034      17
   3  -494.86483   1122.107         0.009          0.05      22

VASP's OSZICAR for Rb4SrCaCd2Cl12, on the final 6×2×2 k-mesh:
       N       E                     dE             d eps       ncg     rms          rms(c)
DAV:   1    -0.495179119627E+03   -0.49518E+03   -0.13042E+01  8056   0.119E+01    0.120E+01
DAV:   2    -0.495056373644E+03    0.12275E+00   -0.30008E+00 10440   0.554E+00    0.107E+01
DAV:   3    -0.494975191854E+03    0.81182E-01   -0.32413E-01 11856   0.191E+00    0.659E+00
DAV:   4    -0.494897732199E+03    0.77460E-01   -0.27843E-01 10360   0.157E+00    0.693E+00
DAV:   5    -0.494905883296E+03   -0.81511E-02   -0.14859E-01 10392   0.952E-01    0.506E+00
DAV:   6    -0.494901194903E+03    0.46884E-02   -0.19076E-02 11688   0.547E-01    0.281E+00
DAV:   7    -0.494901015372E+03    0.17953E-03   -0.11458E-02 11584   0.274E-01    0.244E+00
DAV:   8    -0.494899391189E+03    0.16242E-02   -0.23749E-03 10296   0.214E-01    0.999E-01
DAV:   9    -0.494899109882E+03    0.28131E-03   -0.21494E-03 11640   0.115E-01    0.757E-01
DAV:  10    -0.494898999890E+03    0.10999E-03   -0.85628E-04 11640   0.798E-02    0.586E-01
DAV:  11    -0.494898864565E+03    0.13533E-03   -0.15645E-04  8888   0.726E-02    0.522E-02
DAV:  12    -0.494898879904E+03   -0.15338E-04   -0.22762E-04  8368   0.325E-02    0.345E-02
DAV:  13    -0.494898881153E+03   -0.12495E-05   -0.22373E-05  5952   0.173E-02
   1 F= -.49489888E+03 E0= -.49489888E+03  d E =-.167023E-32

Rb4SrCaCdCl10, as DFT relaxed it:
P1; a 7.484, b 7.538, c 19.142, α 90.0, β 78.8, γ 89.6
Rb 0.723 0.028 0.599
Rb 0.273 0.994 0.409
Rb 0.574 0.998 0.835
Rb 0.475 0.009 0.149
Rb 0.193 0.495 0.599
Rb 0.776 0.524 0.409
Rb 0.088 0.524 0.839
Rb 0.987 0.521 0.143
Sr 0.011 0.011 0.997
Sr 0.514 0.499 0.996
Ca 0.867 0.011 0.288
Ca 0.369 0.510 0.288
Cd 0.153 0.012 0.710
Cd 0.654 0.511 0.710
Cl 0.118 0.966 0.845
Cl 0.918 0.079 0.146
Cl 0.194 0.053 0.577
Cl 0.811 0.957 0.429
Cl 0.397 0.264 0.719
Cl 0.412 0.762 0.694
Cl 0.661 0.729 0.266
Cl 0.577 0.228 0.305
Cl 0.675 0.158 0.979
Cl 0.836 0.678 0.004
Cl 0.564 0.557 0.845
Cl 0.437 0.444 0.146
Cl 0.748 0.470 0.576
Cl 0.310 0.564 0.429
Cl 0.903 0.762 0.710
Cl 0.890 0.259 0.733
Cl 0.081 0.291 0.300
Cl 0.159 0.790 0.265
Cl 0.312 0.817 0.025
Cl 0.183 0.341 0.982
Rb has 6 to 8 Cl at 3.19–3.78 Å; Sr has 6 Cl at 2.80–2.87 Å; Ca has 6 Cl at 2.68–2.72 Å; Cd has 6 Cl at 2.53–2.68 Å.

The relaxation of Rb4SrCaCdCl10 on the coarser k-mesh, printed by the script:
step   energy/eV  volume/Å³  force/(eV/Å)  pressure/GPa  cycles
   1  -423.18709   1050.004        0.1157         0.324      15
   2   -423.1841   1071.141        0.1122        -0.174       5
   3  -423.20651   1059.336        0.0083         0.045       5

VASP's OSZICAR for Rb4SrCaCdCl10, on the final 3×3×2 k-mesh:
       N       E                     dE             d eps       ncg     rms          rms(c)
DAV:   1    -0.423191118929E+03   -0.42319E+03   -0.70943E+00  4064   0.998E+00    0.130E+01
DAV:   2    -0.423249012826E+03   -0.57894E-01   -0.15495E+00  5640   0.410E+00    0.109E+01
DAV:   3    -0.423232973072E+03    0.16040E-01   -0.26120E-01  6760   0.161E+00    0.103E+01
DAV:   4    -0.423229392967E+03    0.35801E-02   -0.14852E-01  4936   0.148E+00    0.729E+00
DAV:   5    -0.423227269824E+03    0.21231E-02   -0.87355E-02  5376   0.888E-01    0.635E+00
DAV:   6    -0.423225130577E+03    0.21392E-02   -0.11624E-02  6352   0.378E-01    0.450E+00
DAV:   7    -0.423224786304E+03    0.34427E-03   -0.46785E-03  6736   0.186E-01    0.403E+00
DAV:   8    -0.423224345317E+03    0.44099E-03   -0.48578E-04  5816   0.106E-01    0.293E+00
DAV:   9    -0.423223775162E+03    0.57016E-03   -0.42798E-04  5296   0.121E-01    0.139E+00
DAV:  10    -0.423223735741E+03    0.39421E-04   -0.68060E-04  5096   0.618E-02    0.131E+00
DAV:  11    -0.423223528365E+03    0.20738E-03   -0.12075E-04  4992   0.103E-01    0.461E-01
DAV:  12    -0.423223504381E+03    0.23984E-04   -0.28262E-04  5256   0.500E-02    0.979E-02
DAV:  13    -0.423223515709E+03   -0.11328E-04   -0.12664E-04  4952   0.279E-02    0.934E-02
DAV:  14    -0.423223510238E+03    0.54714E-05   -0.93712E-06  3024   0.158E-02
   1 F= -.42322351E+03 E0= -.42322351E+03  d E =-.188323E-31

The lowest states of the two searches for Rb5Sr2Ca2Cd2Cl17, in the potential:
group  atoms  Å³/atom  meV/atom
P1        56    27.70       0.0
P1        56    27.66       0.0
P1        56    27.69       0.5
P1        56    27.82       0.5
P1        56    27.58       0.7
P1        56    27.64       1.3
Cm        28    30.73       7.4
P1        56    29.46       7.7
P1        56    28.97       7.9
P1        56    29.12       8.3
P1        56    29.06       9.1
P1        56    29.07       9.4

The lowest of them:
P1; a 8.313, b 12.331, c 15.601, α 102.0, β 97.2, γ 90.3
Rb 0.240 0.159 0.894
Rb 0.136 0.304 0.471
Rb 0.403 0.708 0.569
Rb 0.777 0.655 0.063
Rb 0.309 0.035 0.150
Rb 0.106 0.945 0.353
Rb 0.732 0.165 0.886
Rb 0.642 0.310 0.467
Rb 0.908 0.709 0.571
Rb 0.279 0.669 0.069
Sr 0.206 0.457 0.766
Sr 0.616 0.939 0.371
Sr 0.708 0.454 0.766
Sr 0.973 0.815 0.850
Ca 0.046 0.326 0.157
Ca 0.471 0.801 0.841
Ca 0.421 0.064 0.621
Ca 0.798 0.022 0.138
Cd 0.346 0.562 0.321
Cd 0.927 0.068 0.622
Cd 0.840 0.569 0.320
Cd 0.551 0.357 0.136
Cl 0.368 0.770 0.364
Cl 0.728 0.888 0.961
Cl 0.001 0.126 0.040
Cl 0.176 0.207 0.656
Cl 0.458 0.984 0.771
Cl 0.585 0.854 0.173
Cl 0.655 0.915 0.561
Cl 0.043 0.155 0.259
Cl 0.484 0.605 0.892
Cl 0.618 0.558 0.432
Cl 0.924 0.457 0.630
Cl 0.784 0.390 0.050
Cl 0.692 0.705 0.733
Cl 0.560 0.573 0.205
Cl 0.977 0.332 0.835
Cl 0.800 0.365 0.271
Cl 0.876 0.099 0.466
Cl 0.854 0.771 0.373
Cl 0.270 0.886 0.956
Cl 0.560 0.151 0.062
Cl 0.690 0.203 0.660
Cl 0.954 0.998 0.765
Cl 0.023 0.860 0.145
Cl 0.154 0.919 0.566
Cl 0.633 0.116 0.279
Cl 0.986 0.604 0.894
Cl 0.121 0.551 0.428
Cl 0.425 0.453 0.629
Cl 0.274 0.380 0.053
Cl 0.199 0.704 0.733
Cl 0.069 0.563 0.210
Cl 0.469 0.330 0.831
Cl 0.351 0.352 0.271
Cl 0.396 0.102 0.454
Rb has 7 to 9 Cl at 3.07–3.85 Å; Sr has 6 to 8 Cl at 2.82–3.23 Å; Ca has 6 or 7 Cl at 2.67–2.90 Å; Cd has 6 Cl at 2.45–2.87 Å.

The lowest states of the two searches for Rb4SrCaCdCl10, in the potential:
group  atoms  Å³/atom  meV/atom
P1        34    30.88       0.0
P1        34    30.84       0.4
P1        34    29.07       0.5
Cm        17    29.09       0.6
P1        34    30.95       1.0
P1        34    30.82       1.1
P-1       34    30.84       1.4
P1        34    30.93       1.4
P1        34    30.92       1.5
P1        34    30.93       1.5
P1        34    30.83       1.8
P1        34    30.98       2.7

The lowest of them:
P1; a 7.480, b 7.516, c 19.036, α 90.0, β 101.1, γ 90.4
Rb 0.725 0.971 0.402
Rb 0.267 0.004 0.590
Rb 0.574 0.002 0.166
Rb 0.479 0.993 0.851
Rb 0.192 0.505 0.402
Rb 0.769 0.475 0.590
Rb 0.088 0.476 0.161
Rb 0.991 0.478 0.858
Sr 0.011 0.990 0.004
Sr 0.514 0.502 0.004
Ca 0.867 0.989 0.713
Ca 0.369 0.490 0.712
Cd 0.154 0.988 0.290
Cd 0.653 0.489 0.290
Cl 0.124 0.039 0.155
Cl 0.915 0.915 0.854
Cl 0.191 0.944 0.422
Cl 0.813 0.047 0.571
Cl 0.397 0.735 0.281
Cl 0.415 0.238 0.309
Cl 0.665 0.275 0.736
Cl 0.573 0.775 0.693
Cl 0.677 0.842 0.023
Cl 0.834 0.321 0.995
Cl 0.565 0.439 0.155
Cl 0.430 0.564 0.854
Cl 0.752 0.534 0.423
Cl 0.315 0.431 0.570
Cl 0.905 0.238 0.290
Cl 0.890 0.741 0.265
Cl 0.076 0.705 0.696
Cl 0.164 0.206 0.736
Cl 0.310 0.185 0.973
Cl 0.184 0.660 0.020
Rb has 6 to 8 Cl at 3.17–3.80 Å; Sr has 6 Cl at 2.79–2.87 Å; Ca has 6 Cl at 2.68–2.72 Å; Cd has 6 Cl at 2.51–2.69 Å.

The lowest states of the two searches for Rb5SrCa2Cd2Cl15, in the potential:
group  atoms  Å³/atom  meV/atom
C2/c      50    27.93       0.0
P1        50    27.96       0.1
P1        50    27.95       0.2
P1        50    27.95       0.2
P1        50    27.95       0.2
P1        50    27.96       0.2
P1        50    27.95       0.2
Cc        50    27.98       0.3
P1        50    27.97       0.3
P1        50    27.97       0.3
P1        50    27.97       0.4
P-1       50    27.96       0.4

The lowest of them:
C2/c; a 20.206, b 13.545, c 13.014, α 90.0, β 128.4, γ 90.0
Rb 8f 0.200 0.746 0.750
Rb 4e 0.500 0.752 0.250
Rb 8f 0.898 0.245 0.748
Sr 4b 0.500 0.000 0.500
Ca 8f 0.102 0.001 0.002
Cd 8f 0.703 0.999 0.504
Cl 8f 0.105 0.561 0.765
Cl 8f 0.626 0.866 0.549
Cl 8f 0.682 0.629 0.451
Cl 8f 0.411 0.133 0.046
Cl 8f 0.297 0.557 0.744
Cl 4e 0.500 0.561 0.750
Cl 8f 0.018 0.867 0.546
Cl 8f 0.722 0.371 0.548
Rb has 8 Cl at 3.22–3.45 Å; Sr has 6 Cl at 2.83–2.86 Å; Ca has 6 Cl at 2.69–2.76 Å; Cd has 6 Cl at 2.57–2.68 Å.

The lowest states of the two searches for Rb5Sr2CaCd2Cl15, in the potential:
group  atoms  Å³/atom  meV/atom
P-1       50    28.49       0.0
P-1       50    28.49       0.0
Cc        50    28.49       0.2
Cc        50    28.49       0.2
P1        50    28.51       0.4
P1        50    28.51       0.4
P-1       50    28.49       0.4
P1        50    28.51       0.5
P1        50    28.51       0.7
P1        50    28.51       0.7
P1        50    28.50       0.7
P1        50    28.50       0.7

The lowest of them:
P-1; a 12.263, b 12.263, c 12.466, α 116.0, β 99.4, γ 112.7
Rb 2i 0.344 0.897 0.251
Rb 2i 0.146 0.095 0.254
Rb 2i 0.449 0.301 0.747
Rb 2i 0.946 0.298 0.251
Rb 2i 0.253 0.501 0.748
Sr 2i 0.698 0.802 0.000
Sr 2i 0.700 0.297 0.498
Ca 2i 0.098 0.399 0.994
Cd 2i 0.905 0.099 0.502
Cd 1d 0.500 0.000 0.000
Cd 1h 0.500 0.500 0.500
Cl 2i 0.519 0.195 0.949
Cl 2i 0.658 0.031 0.454
Cl 2i 0.264 0.610 0.241
Cl 2i 0.313 0.409 0.950
Cl 2i 0.442 0.244 0.450
Cl 2i 0.145 0.153 0.549
Cl 2i 0.294 0.990 0.050
Cl 2i 0.060 0.812 0.258
Cl 2i 0.533 0.580 0.737
Cl 2i 0.109 0.602 0.949
Cl 2i 0.254 0.433 0.450
Cl 2i 0.960 0.355 0.548
Cl 2i 0.078 0.196 0.045
Cl 2i 0.867 0.021 0.264
Cl 2i 0.343 0.795 0.764
Rb has 8 Cl at 3.21–3.49 Å; Sr has 6 Cl at 2.81–2.88 Å; Ca has 6 Cl at 2.68–2.76 Å; Cd has 6 Cl at 2.57–2.70 Å.

The lowest states of the two searches for Rb5Sr2Ca2CdCl15, in the potential:
group  atoms  Å³/atom  meV/atom
C2/c      50    28.94       0.0
P1        50    28.96       0.5
C2        50    28.97       0.5
P1        50    28.95       0.6
P1        50    28.95       0.7
P1        50    28.96       0.7
P1        50    28.95       0.7
P1        50    28.97       0.8
Cc        50    28.97       0.8
P1        50    28.95       0.9
P1        50    28.96       0.9
P1        50    28.98       0.9

The lowest of them:
C2/c; a 20.570, b 13.620, c 13.201, α 90.0, β 128.5, γ 90.0
Rb 8f 0.401 0.253 0.251
Rb 4e 0.000 0.745 0.750
Rb 8f 0.699 0.753 0.250
Sr 8f 0.198 0.499 0.998
Ca 8f 0.098 0.000 0.498
Cd 4b 0.500 0.000 0.000
Cl 8f 0.095 0.562 0.736
Cl 8f 0.803 0.934 0.257
Cl 8f 0.215 0.135 0.049
Cl 8f 0.177 0.865 0.950
Cl 8f 0.387 0.132 0.451
Cl 8f 0.021 0.870 0.553
Cl 4e 0.500 0.562 0.750
Cl 8f 0.573 0.868 0.950
Rb has 8 Cl at 3.21–3.50 Å; Sr has 6 Cl at 2.82–2.89 Å; Ca has 6 Cl at 2.69–2.77 Å; Cd has 6 Cl at 2.58–2.68 Å.

The lowest states of the two searches for Rb4SrCaCd2Cl12, in the potential:
group  atoms  Å³/atom  meV/atom
P21/m     40    27.82       0.0
P-1       40    27.85       1.5
P-1       40    27.87       1.9
Cm        40    27.64       2.6
Cm        40    27.64       2.6
Pm        40    27.78       2.7
Pm        40    27.79       2.9
Pm        20    27.91       3.0
Pm        40    27.84       3.4
Cc        40    27.64       3.5
P1        40    27.72       3.9
P-1       20    28.79       4.0

The lowest of them:
P21/m; a 17.181, b 4.151, c 17.502, α 90.0, β 116.9, γ 90.0
Rb 2e 0.537 0.250 0.167
Rb 2e 0.340 0.250 0.280
Rb 2e 0.040 0.250 0.178
Rb 2e 0.865 0.250 0.322
Sr 2e 0.397 0.250 0.546
Ca 2e 0.853 0.250 0.556
Cd 2e 0.821 0.250 0.964
Cd 2e 0.307 0.250 0.936
Cl 2e 0.298 0.250 0.080
Cl 2e 0.586 0.250 0.003
Cl 2e 0.414 0.750 0.441
Cl 2e 0.485 0.750 0.278
Cl 2e 0.186 0.750 0.182
Cl 2e 0.218 0.250 0.391
Cl 2e 0.813 0.250 0.108
Cl 2e 0.073 0.250 0.982
Cl 2e 0.902 0.750 0.485
Cl 2e 0.000 0.750 0.298
Cl 2e 0.702 0.750 0.209
Cl 2e 0.693 0.250 0.410
Rb has 8 or 9 Cl at 3.18–3.89 Å; Sr has 7 Cl at 2.82–3.15 Å; Ca has 6 Cl at 2.66–2.78 Å; Cd has 6 Cl at 2.48–2.77 Å.
